# A shear to the peak of the stress for F1-1: Li18ScAlCrGa2FeP12

Its self-consistent runs, the preliminary ones and those for corrections included. Energies and band edges depend on the cutoff and k-points, and different programs and functionals share no zero. A gap that is reported also takes in k-points off these meshes
| Program | Functional | Cutoff (eV) | Cell | Å³/atom | k-points | Energy (eV) | Band edges on its mesh (eV) | Pressure (GPa) | Largest force (eV/Å) |
| --- | --- | --- | --- | --- | --- | --- | --- | --- | --- |
| Our DFT code | r2scan+rvv10 (spin) | 500 | Li18Sc1Cr1Fe1Ga2Al1P12 | 16.377 | 10 | −30947.72136 |  | 0.296 | 0.1761 |
| Our DFT code | r2scan+rvv10 (spin) | 500 | Li18Sc1Cr1Fe1Ga2Al1P12 | 16.455 | 16 | −30947.73594 | 5.0099 5.6583 | 0.005 | 0.0042 |
| Our DFT code | r2scan+rvv10 (spin) | 500 | Li18Sc1Cr1Fe1Ga2Al1P12 | 16.455 | 34 | −30947.73592 | 5.0481 5.6104 | 0.005 | 0.0041 |
| Our DFT code | r2scan+rvv10 (spin) | 500 | Li18Sc1Cr1Fe1Ga2Al1P12 | 16.455 | 27 | −30947.73593 | 5.0457 5.6481 | 0.005 | 0.0041 |
| Our DFT code | r2scan+rvv10 (spin) | 500 | Li18Sc1Cr1Fe1Ga2Al1P12 | 16.455 | 37 | −30947.72401 | 5.0492 5.6312 | 0.033 | 0.0002 |
| Our DFT code | r2scan+rvv10 (spin) | 500 | Li18Sc1Cr1Fe1Ga2Al1P12 | 16.620 | 37 | −30947.70838 | 4.9608 5.5461 | −0.435 | 0.0021 |
| Our DFT code | r2scan+rvv10 (spin) | 500 | Li18Sc1Cr1Fe1Ga2Al1P12 | 16.620 | 37 | −30947.70711 | 4.9613 5.5561 | −0.421 | 0.0003 |
| Our DFT code | r2scan+rvv10 (spin) | 500 | Li18Sc1Cr1Fe1Ga2Al1P12 | 16.620 | 37 | −30947.70783 | 4.9615 5.5520 | −0.429 | 0.0023 |
| Our DFT code | r2scan+rvv10 (spin) | 500 | Li18Sc1Cr1Fe1Ga2Al1P12 | 16.455 | 37 | −30947.71799 | 5.0504 5.6359 | 0.023 | 0.0005 |
| Our DFT code | r2scan+rvv10 (spin) | 500 | Li18Sc1Cr1Fe1Ga2Al1P12 | 16.455 | 37 | −30947.71592 | 5.0497 5.6381 | 0.047 | 0.0003 |
| Our DFT code | r2scan+rvv10 (spin) | 500 | Li18Sc1Cr1Fe1Ga2Al1P12 | 16.466 | 37 | −30947.72416 | 5.0432 5.6255 | −0.001 | 0.0012 |
| Our DFT code | r2scan+rvv10 (spin) | 500 | Li18Sc1Cr1Fe1Ga2Al1P12 | 16.500 | 37 | −30947.54993 | 5.0357 5.5885 | 0.010 | 0.0002 |
| Our DFT code | r2scan+rvv10 (spin) | 500 | Li18Sc1Cr1Fe1Ga2Al1P12 | 16.503 | 37 | −30947.54980 | 5.0338 5.5874 | 0.000 | 0.0009 |
| Our DFT code | r2scan+rvv10 (spin) | 500 | Li18Sc1Cr1Fe1Ga2Al1P12 | 16.552 | 37 | −30947.00239 | 5.0320 5.5477 | 0.061 | 0.0013 |
| Our DFT code | r2scan+rvv10 (spin) | 500 | Li18Sc1Cr1Fe1Ga2Al1P12 | 16.574 | 37 | −30947.00177 | 5.0203 5.5389 | 0.004 | 0.0022 |
| Our DFT code | r2scan+rvv10 (spin) | 500 | Li18Sc1Cr1Fe1Ga2Al1P12 | 16.645 | 37 | −30946.12106 | 5.0162 5.5024 | 0.092 | 0.0081 |
| Our DFT code | r2scan+rvv10 (spin) | 500 | Li18Sc1Cr1Fe1Ga2Al1P12 | 16.679 | 37 | −30946.11925 | 4.9988 5.4896 | 0.013 | 0.0083 |
| Our DFT code | r2scan+rvv10 (spin) | 500 | Li18Sc1Cr1Fe1Ga2Al1P12 | 16.785 | 37 | −30944.96276 | 4.9835 5.4564 | 0.151 | 0.0099 |
| Our DFT code | r2scan+rvv10 (spin) | 500 | Li18Sc1Cr1Fe1Ga2Al1P12 | 16.849 | 37 | −30944.96082 | 4.9533 5.4347 | 0.047 | 0.0089 |
| Our DFT code | r2scan+rvv10 (spin) | 500 | Li18Sc1Cr1Fe1Ga2Al1P12 | 16.878 | 37 | −30944.95959 | 4.9373 5.4209 | −0.005 | 0.0098 |
| Our DFT code | r2scan+rvv10 (spin) | 500 | Li18Sc1Cr1Fe1Ga2Al1P12 | 17.076 | 37 | −30943.74085 | 4.8248 5.3137 | 0.549 | 0.0080 |
| Our DFT code | r2scan+rvv10 (spin) | 500 | Li18Sc1Cr1Fe1Ga2Al1P12 | 17.386 | 37 | −30943.87157 | 4.6791 5.1641 | 0.240 | 0.0130 |
| Our DFT code | r2scan+rvv10 (spin) | 500 | Li18Sc1Cr1Fe1Ga2Al1P12 | 17.648 | 37 | −30943.97331 | 4.6213 5.1136 | 0.114 | 0.0046 |
| Our DFT code | r2scan+rvv10 (spin) | 500 | Li18Sc1Cr1Fe1Ga2Al1P12 | 17.876 | 37 | −30944.03683 | 4.5537 5.0512 | −0.015 | 0.0066 |
| Our DFT code | r2scan+rvv10 (spin) | 500 | Li18Sc1Cr1Fe1Ga2Al1P12 | 18.072 | 37 | −30944.07339 | 4.4957 5.0055 | −0.118 | 0.0053 |
| Our DFT code | r2scan+rvv10 (spin) | 500 | Li18Sc1Cr1Fe1Ga2Al1P12 | 18.214 | 37 | −30944.10311 | 4.4551 4.9741 | −0.219 | 0.0141 |
| Our DFT code | r2scan+rvv10 (spin) | 500 | Li18Sc1Cr1Fe1Ga2Al1P12 | 18.224 | 37 | −30944.14845 | 4.4633 4.9842 | −0.236 | 0.0104 |
| Our DFT code | r2scan+rvv10 (spin) | 500 | Li18Sc1Cr1Fe1Ga2Al1P12 | 18.157 | 37 | −30944.19158 | 4.4928 5.0271 | −0.166 | 0.0027 |
| Our DFT code | r2scan+rvv10 (spin) | 500 | Li18Sc1Cr1Fe1Ga2Al1P12 | 18.092 | 37 | −30944.22497 | 4.5191 5.0471 | −0.106 | 0.0048 |
| Our DFT code | r2scan+rvv10 (spin) | 500 | Li18Sc1Cr1Fe1Ga2Al1P12 | 18.045 | 37 | −30944.25779 | 4.5455 5.0444 | −0.149 | 0.0051 |
| Our DFT code | r2scan+rvv10 (spin) | 500 | Li18Sc1Cr1Fe1Ga2Al1P12 | 17.994 | 37 | −30944.37430 | 4.6161 5.0928 | −0.656 | 0.0048 |
| Our DFT code | r2scan+rvv10 (spin) | 500 | Li18Sc1Cr1Fe1Ga2Al1P12 | 17.940 | 37 | −30944.41608 | 4.6040 5.0539 | −0.800 | 0.0051 |
| Our DFT code | r2scan+rvv10 (spin) | 500 | Li18Sc1Cr1Fe1Ga2Al1P12 | 17.574 | 37 | −30944.51380 | 4.7602 5.2200 | −0.334 | 0.0039 |
